# Powder patterns and thermal motion: SrCoCu3O4, polymorph S14

DFT here is VASP in r²SCAN+rVV10.

The nominal charges in SrCoCu3O4 are Sr +2, Co +3, Cu +1 and O -2.

Conventional cell of polymorph S14 at 300 K, from DFT's static cell and the learned potential's expansion by zero-point and thermal motion together
| Space group | a (Å) | b | c | α (°) | β | γ |
| --- | --- | --- | --- | --- | --- | --- |
| Cm | 14.893 | 8.243 | 8.704 | 90.0 | 117.0 | 90.0 |

Its highest X-ray peaks from 2θ = 3.1° to 70°, simulated for a wavelength of 1.5406 Å and lines 0.12° wide, each given by the reflection that adds the most at its top
| h k l | d (Å) | 2θ (°) | Peak's height (highest = 100) |
| --- | --- | --- | --- |
| 2 2 1 | 2.938 | 30.40 | 75 |
| 0 2 2 | 2.824 | 31.66 | 65 |
| 4 2 −2 | 2.620 | 34.19 | 100 |
| 6 0 −1 | 2.439 | 36.83 | 34 |
| 4 0 −4 | 2.153 | 41.93 | 47 |
| 0 4 0 | 2.061 | 43.90 | 71 |

Mean square displacements in S14 at 300 K, in the learned potential (Å²)
| O | Co | Cu | Sr |
| --- | --- | --- | --- |
| 0.0085 | 0.0081 | 0.0091 | 0.0077 |

Limits and warnings
Texture, absorption, anomalous scattering and diffuse scattering are left out.
The peaks' angles have no error bar, since the learned potential's relaxed structure is too far from DFT's for their lines to be compared.
The neutron pattern is the nuclei's alone, with no magnetic lines.
For these phonons DFT's structure of S14 was relaxed afresh in the learned potential, which changed it by 1.1% in volume and up to 0.52 Å in an atom's place. Only the thermal motion and expansion come from the result, which can differ from the search's structure too.
For Co in S14 43% of the rms force isn't harmonic at 600 K, so that element's motion is rough from there.
No separate long-range electric term is added to the phonons, so the splitting of longitudinal from transverse optical modes is missing at Γ and rough near it.
Fluorescence from Co would raise the background at this wavelength (copper Kα₁).
